# A comparison of methods: Li2Pb3XeO9 (part 2 of 2)

The nominal charges in Li2Pb3XeO9 are Li +1, Pb +4, Xe +4 and O -2.

VASP's OUTCAR for polymorph S667, relaxed in r2SCAN+D3(BJ)
  FREE ENERGIE OF THE ION-ELECTRON SYSTEM (eV)
  ---------------------------------------------------
  free  energy   TOTEN  =      -539.01460212 eV
  energy  without entropy=     -539.01460212  energy(sigma->0) =     -539.01460212
 Edisp (eV)   -2.13549
  in kB      -0.82551    -0.79824    -1.19109     0.03000    -0.05536    -0.04662
  external pressure =       -0.94 kB  Pullay stress =        0.00 kB
 VOLUME and BASIS-vectors are now :
 -----------------------------------------------------------------------------
  energy-cutoff  :      600.00
  volume of cell :      585.93
      direct lattice vectors                 reciprocal lattice vectors
     5.489643068  0.000009012 -0.005213852     0.182134394 -0.055961361 -0.028326469
     2.369711896  7.718962621 -0.012624739    -0.000006673  0.129542011 -0.006802066
     2.373105087  0.726019128 13.824350637     0.000068686  0.000097195  0.072319233
  length of vectors
     5.489645544  8.074532667 14.045333818     0.192631774  0.129720471  0.072319331

VASP's OUTCAR for polymorph S667, relaxed in r2SCAN+D4
  FREE ENERGIE OF THE ION-ELECTRON SYSTEM (eV)
  ---------------------------------------------------
  free  energy   TOTEN  =      -538.55049731 eV
  energy  without entropy=     -538.55049731  energy(sigma->0) =     -538.55049731
  Edisp (eV):   -1.63680
  in kB      -1.54086    -1.58907    -2.04671    -0.02382    -0.09303    -0.07887
  external pressure =       -1.73 kB  Pullay stress =        0.00 kB
 VOLUME and BASIS-vectors are now :
 -----------------------------------------------------------------------------
  energy-cutoff  :      600.00
  volume of cell :      600.08
      direct lattice vectors                 reciprocal lattice vectors
     5.500276843  0.001792863 -0.011993390     0.181766996 -0.056039032 -0.027654413
     2.376812930  7.726483052 -0.034659287    -0.000056038  0.129413727 -0.006353920
     2.361255611  0.693977421 14.113787898     0.000154321  0.000270182  0.070813598
  length of vectors
     5.500290211  8.083871679 14.326763122     0.192209210  0.129569627  0.070814282

VASP's OUTCAR for polymorph S667, relaxed in r2SCAN+rVV10
  FREE ENERGIE OF THE ION-ELECTRON SYSTEM (eV)
  ---------------------------------------------------
  free  energy   TOTEN  =      -528.83192048 eV
  energy  without entropy=     -528.83192048  energy(sigma->0) =     -528.83192048
  in kB      -1.47051    -1.41449    -1.47059    -0.01254    -0.01447     0.01008
  external pressure =       -1.45 kB  Pullay stress =        0.00 kB
 VOLUME and BASIS-vectors are now :
 -----------------------------------------------------------------------------
  energy-cutoff  :      600.00
  volume of cell :      573.82
      direct lattice vectors                 reciprocal lattice vectors
     5.486341296 -0.006276876  0.168358858     0.183361573 -0.057307391 -0.037680698
     2.383685531  7.720002767 -0.141634648     0.000039991  0.129586013  0.003528114
     2.685875014 -0.372079728 13.635872279    -0.002263506  0.002053560  0.073837857
  length of vectors
     5.488927484  8.080869991 13.902855128     0.195768839  0.129634038  0.073901080

VASP's OUTCAR for polymorph S410, relaxed in r2SCAN+D3(BJ)
  FREE ENERGIE OF THE ION-ELECTRON SYSTEM (eV)
  ---------------------------------------------------
  free  energy   TOTEN  =      -539.23073462 eV
  energy  without entropy=     -539.23073462  energy(sigma->0) =     -539.23073462
 Edisp (eV)   -2.23502
  in kB      -1.26193    -1.73529    -1.34936     0.08023     0.03285    -0.05258
  external pressure =       -1.45 kB  Pullay stress =        0.00 kB
 VOLUME and BASIS-vectors are now :
 -----------------------------------------------------------------------------
  energy-cutoff  :      600.00
  volume of cell :      572.66
      direct lattice vectors                 reciprocal lattice vectors
     5.321454531 -0.016312948 -0.003553233     0.188024463  0.029890738  0.021396062
    -1.118209608  7.032974894  0.001399739     0.000456332  0.142253859  0.030329490
    -1.223827446 -3.260095206 15.309179376     0.000043598 -0.000006069  0.065322481
  length of vectors
     5.321480721  7.121315226 15.700221258     0.191584045  0.145451871  0.065322495

VASP's OUTCAR for polymorph S410, relaxed in r2SCAN+D4
  FREE ENERGIE OF THE ION-ELECTRON SYSTEM (eV)
  ---------------------------------------------------
  free  energy   TOTEN  =      -538.72674957 eV
  energy  without entropy=     -538.72674957  energy(sigma->0) =     -538.72674957
  Edisp (eV):   -1.71239
  in kB      -1.07068    -1.66017    -1.04872     0.05189     0.07217    -0.03426
  external pressure =       -1.26 kB  Pullay stress =        0.00 kB
 VOLUME and BASIS-vectors are now :
 -----------------------------------------------------------------------------
  energy-cutoff  :      600.00
  volume of cell :      580.44
      direct lattice vectors                 reciprocal lattice vectors
     5.324207281 -0.025405869 -0.003514906     0.187979045  0.030105649  0.021206110
    -1.130716513  7.060799663 -0.000893356     0.000696228  0.141742319  0.030093658
    -1.218807018 -3.274941630 15.453301968     0.000042797  0.000015042  0.064717652
  length of vectors
     5.324269056  7.150763071 15.843461583     0.191552004  0.144903410  0.064717668

VASP's OUTCAR for polymorph S410, relaxed in r2SCAN+rVV10
  FREE ENERGIE OF THE ION-ELECTRON SYSTEM (eV)
  ---------------------------------------------------
  free  energy   TOTEN  =      -529.08510722 eV
  energy  without entropy=     -529.08510722  energy(sigma->0) =     -529.08510722
  in kB      -1.58519    -1.25136    -1.97528    -0.10741     0.05288    -0.00377
  external pressure =       -1.60 kB  Pullay stress =        0.00 kB
 VOLUME and BASIS-vectors are now :
 -----------------------------------------------------------------------------
  energy-cutoff  :      600.00
  volume of cell :      557.90
      direct lattice vectors                 reciprocal lattice vectors
     5.329894200  0.032676750  0.017180722     0.187361832  0.030275754  0.022813032
    -1.141762531  6.991010509  0.099268100    -0.000979963  0.142410033  0.033153423
    -1.252521748 -3.477979967 14.902588520    -0.000209476 -0.000983516  0.066855297
  length of vectors
     5.330022057  7.084328040 15.354227431     0.191158342  0.146221501  0.066862859

VASP's OUTCAR for Xe, relaxed in r2SCAN+D3(BJ)
  FREE ENERGIE OF THE ION-ELECTRON SYSTEM (eV)
  ---------------------------------------------------
  free  energy   TOTEN  =       -23.94320589 eV
  energy  without entropy=      -23.94320589  energy(sigma->0) =      -23.94320589
 Edisp (eV)   -0.08506
  in kB      -0.12531    -0.12531    -0.12531    -0.00000     0.00000    -0.00000
  external pressure =       -0.13 kB  Pullay stress =        0.00 kB
 VOLUME and BASIS-vectors are now :
 -----------------------------------------------------------------------------
  energy-cutoff  :      600.00
  volume of cell :       61.34
      direct lattice vectors                 reciprocal lattice vectors
     0.000000000  3.130199707  3.130199707    -0.159734217  0.159734217  0.159734217
     3.130199707 -0.000000000  3.130199707     0.159734217 -0.159734217  0.159734217
     3.130199707  3.130199707 -0.000000000     0.159734217  0.159734217 -0.159734217
  length of vectors
     4.426770878  4.426770878  4.426770878     0.276667780  0.276667780  0.276667780

VASP's OUTCAR for Xe, relaxed in r2SCAN+D4
  FREE ENERGIE OF THE ION-ELECTRON SYSTEM (eV)
  ---------------------------------------------------
  free  energy   TOTEN  =       -23.92779488 eV
  energy  without entropy=      -23.92779488  energy(sigma->0) =      -23.92779488
  Edisp (eV):   -0.06844
  in kB      -0.08469    -0.08469    -0.08469    -0.00000     0.00000     0.00000
  external pressure =       -0.08 kB  Pullay stress =        0.00 kB
 VOLUME and BASIS-vectors are now :
 -----------------------------------------------------------------------------
  energy-cutoff  :      600.00
  volume of cell :       62.32
      direct lattice vectors                 reciprocal lattice vectors
     0.000000000  3.146809159  3.146809159    -0.158891110  0.158891110  0.158891110
     3.146809159 -0.000000000  3.146809159     0.158891110 -0.158891110  0.158891110
     3.146809159  3.146809159 -0.000000000     0.158891110  0.158891110 -0.158891110
  length of vectors
     4.450260191  4.450260191  4.450260191     0.275207475  0.275207475  0.275207475

VASP's OUTCAR for Xe, relaxed in r2SCAN+rVV10
  FREE ENERGIE OF THE ION-ELECTRON SYSTEM (eV)
  ---------------------------------------------------
  free  energy   TOTEN  =       -23.42334186 eV
  energy  without entropy=      -23.42334186  energy(sigma->0) =      -23.42334186
  in kB      -0.16339    -0.16339    -0.16339     0.00000    -0.00000     0.00000
  external pressure =       -0.16 kB  Pullay stress =        0.00 kB
 VOLUME and BASIS-vectors are now :
 -----------------------------------------------------------------------------
  energy-cutoff  :      600.00
  volume of cell :       57.61
      direct lattice vectors                 reciprocal lattice vectors
     0.000000000  3.065376599  3.065376599    -0.163112095  0.163112095  0.163112095
     3.065376599  0.000000000  3.065376599     0.163112095 -0.163112095  0.163112095
     3.065376599  3.065376599 -0.000000000     0.163112095  0.163112095 -0.163112095
  length of vectors
     4.335097161  4.335097161  4.335097161     0.282518436  0.282518436  0.282518436

VASP's OUTCAR for Li2PbO3, relaxed in r2SCAN+D3(BJ)
  FREE ENERGIE OF THE ION-ELECTRON SYSTEM (eV)
  ---------------------------------------------------
  free  energy   TOTEN  =      -185.12527002 eV
  energy  without entropy=     -185.12527002  energy(sigma->0) =     -185.12527002
 Edisp (eV)   -1.35387
  in kB      -1.55912    -1.84930    -1.84648     0.00000     0.00000     0.00263
  external pressure =       -1.75 kB  Pullay stress =        0.00 kB
 VOLUME and BASIS-vectors are now :
 -----------------------------------------------------------------------------
  energy-cutoff  :      600.00
  volume of cell :      125.84
      direct lattice vectors                 reciprocal lattice vectors
    -5.340790546  0.000000000  0.002720098    -0.187273006 -0.108115245 -0.068342874
    -2.670395273  4.624694678  0.001360049     0.000000000  0.216230491  0.000000000
     1.859651176  0.000000000 -5.095812416    -0.000099965 -0.000000000 -0.196276043
  length of vectors
     5.340791239  5.340300893  5.424537462     0.226783671  0.216230491  0.196276069

VASP's OUTCAR for Li2PbO3, relaxed in r2SCAN+D4
  FREE ENERGIE OF THE ION-ELECTRON SYSTEM (eV)
  ---------------------------------------------------
  free  energy   TOTEN  =      -184.54924613 eV
  energy  without entropy=     -184.54924613  energy(sigma->0) =     -184.54924613
  Edisp (eV):   -0.76720
  in kB      -1.10330    -1.14067    -0.76450     0.00000     0.00000    -0.26472
  external pressure =       -1.00 kB  Pullay stress =        0.00 kB
 VOLUME and BASIS-vectors are now :
 -----------------------------------------------------------------------------
  energy-cutoff  :      600.00
  volume of cell :      126.95
      direct lattice vectors                 reciprocal lattice vectors
    -5.368706183  0.000000000  0.010026813    -0.186392494 -0.107932632 -0.068469665
    -2.684353092  4.632519311  0.005013406     0.000000000  0.215865263  0.000000000
     1.876326179  0.000000000 -5.107854902    -0.000365892 -0.000000000 -0.195911308
  length of vectors
     5.368715546  5.354064981  5.441578965     0.226008207  0.215865263  0.195911649

VASP's OUTCAR for Li2PbO3, relaxed in r2SCAN+rVV10
  FREE ENERGIE OF THE ION-ELECTRON SYSTEM (eV)
  ---------------------------------------------------
  free  energy   TOTEN  =      -181.47521781 eV
  energy  without entropy=     -181.47521781  energy(sigma->0) =     -181.47521781
  in kB      -0.33187    -1.11259    -0.46540     0.00000     0.00000    -0.19993
  external pressure =       -0.64 kB  Pullay stress =        0.00 kB
 VOLUME and BASIS-vectors are now :
 -----------------------------------------------------------------------------
  energy-cutoff  :      600.00
  volume of cell :      126.34
      direct lattice vectors                 reciprocal lattice vectors
     2.673372374 -4.633784547  0.006771588     0.186855766 -0.107903161  0.068663110
     2.673372374  4.633784547  0.006771588     0.186855766  0.107903161  0.068663110
    -1.872043976 -0.000000000  5.094470837    -0.000496739  0.000000000  0.196108706
  length of vectors
     5.349665871  5.349665871  5.427539199     0.226434962  0.226434962  0.196109335

VASP's OUTCAR for PbO2, relaxed in r2SCAN+D3(BJ)
  FREE ENERGIE OF THE ION-ELECTRON SYSTEM (eV)
  ---------------------------------------------------
  free  energy   TOTEN  =      -284.99871329 eV
  energy  without entropy=     -284.99854591  energy(sigma->0) =     -284.99862960
 Edisp (eV)   -1.25253
  in kB      -1.78225    -1.33221    -2.54785     0.00000     0.00000    -0.00000
  external pressure =       -1.89 kB  Pullay stress =        0.00 kB
 VOLUME and BASIS-vectors are now :
 -----------------------------------------------------------------------------
  energy-cutoff  :      600.00
  volume of cell :      163.52
      direct lattice vectors                 reciprocal lattice vectors
    -5.043112856  0.000000000  0.000000000    -0.198290228 -0.000000000 -0.000000000
     0.000000000  0.000000000 -5.472040969    -0.000000000 -0.000000000 -0.182747170
     0.000000000 -5.925333754  0.000000000    -0.000000000 -0.168766865 -0.000000000
  length of vectors
     5.043112856  5.472040969  5.925333754     0.198290228  0.182747170  0.168766865

VASP's OUTCAR for PbO2, relaxed in r2SCAN+D4
  FREE ENERGIE OF THE ION-ELECTRON SYSTEM (eV)
  ---------------------------------------------------
  free  energy   TOTEN  =      -284.91693755 eV
  energy  without entropy=     -284.91677183  energy(sigma->0) =     -284.91685469
  Edisp (eV):   -1.16905
  in kB      -1.76676    -1.25494    -2.51625     0.00000     0.00000     0.00000
  external pressure =       -1.85 kB  Pullay stress =        0.00 kB
 VOLUME and BASIS-vectors are now :
 -----------------------------------------------------------------------------
  energy-cutoff  :      600.00
  volume of cell :      163.79
      direct lattice vectors                 reciprocal lattice vectors
    -5.044389682  0.000000000  0.000000000    -0.198240038 -0.000000000 -0.000000000
     0.000000000  0.000000000 -5.475359804    -0.000000000 -0.000000000 -0.182636399
     0.000000000 -5.930209189  0.000000000    -0.000000000 -0.168628115 -0.000000000
  length of vectors
     5.044389682  5.475359804  5.930209189     0.198240038  0.182636399  0.168628115

VASP's OUTCAR for PbO2, relaxed in r2SCAN+rVV10
  FREE ENERGIE OF THE ION-ELECTRON SYSTEM (eV)
  ---------------------------------------------------
  free  energy   TOTEN  =      -280.52829704 eV
  energy  without entropy=     -280.52812649  energy(sigma->0) =     -280.52821177
  in kB      -1.69711    -1.35851    -2.49310     0.00000     0.00000     0.00000
  external pressure =       -1.85 kB  Pullay stress =        0.00 kB
 VOLUME and BASIS-vectors are now :
 -----------------------------------------------------------------------------
  energy-cutoff  :      600.00
  volume of cell :      163.20
      direct lattice vectors                 reciprocal lattice vectors
    -5.047323421  0.000000000  0.000000000    -0.198124811 -0.000000000 -0.000000000
     0.000000000  0.000000000 -5.467234953    -0.000000000 -0.000000000 -0.182907815
     0.000000000 -5.914176921  0.000000000    -0.000000000 -0.169085236 -0.000000000
  length of vectors
     5.047323421  5.467234953  5.914176921     0.198124811  0.182907815  0.169085236

VASP's OUTCAR for O, relaxed in r2SCAN+D3(BJ)
  FREE ENERGIE OF THE ION-ELECTRON SYSTEM (eV)
  ---------------------------------------------------
  free  energy   TOTEN  =       -12.12647856 eV
  energy  without entropy=      -12.12647856  energy(sigma->0) =      -12.12647856
 Edisp (eV)   -0.04436
  in kB      -2.21945    -2.38669    -2.32557     0.00000    -0.00000    -0.20031
  external pressure =       -2.31 kB  Pullay stress =        0.00 kB
 VOLUME and BASIS-vectors are now :
 -----------------------------------------------------------------------------
  energy-cutoff  :      600.00
  volume of cell :       35.76
      direct lattice vectors                 reciprocal lattice vectors
     2.894892409 -1.684880195  0.019112546     0.172010032 -0.296757005  0.107231298
     2.894892409  1.684880195  0.019112546     0.173811188  0.296757005 -0.165581814
     0.619172822  1.684880195  3.669600845    -0.001801156 -0.000000000  0.272813112
  length of vectors
     3.349565437  3.349565437  4.085115251     0.359375462  0.381696720  0.272819058

VASP's OUTCAR for O, relaxed in r2SCAN+D4
  FREE ENERGIE OF THE ION-ELECTRON SYSTEM (eV)
  ---------------------------------------------------
  free  energy   TOTEN  =       -12.12768773 eV
  energy  without entropy=      -12.12768773  energy(sigma->0) =      -12.12768773
  Edisp (eV):   -0.04554
  in kB      -2.20577    -2.37204    -2.31484     0.00000    -0.00000    -0.20542
  external pressure =       -2.30 kB  Pullay stress =        0.00 kB
 VOLUME and BASIS-vectors are now :
 -----------------------------------------------------------------------------
  energy-cutoff  :      600.00
  volume of cell :       35.78
      direct lattice vectors                 reciprocal lattice vectors
     2.895417241 -1.685323683  0.019138814     0.171977989 -0.296678914  0.107214804
     2.895417241  1.685323683  0.019138814     0.173781040  0.296678914 -0.165559844
     0.619314285  1.685323683  3.670123527    -0.001803050 -0.000000000  0.272774648
  length of vectors
     3.350242262  3.350242262  4.085789129     0.359290719  0.381612749  0.272780608

VASP's OUTCAR for O, relaxed in r2SCAN+rVV10
  FREE ENERGIE OF THE ION-ELECTRON SYSTEM (eV)
  ---------------------------------------------------
  free  energy   TOTEN  =       -11.63580318 eV
  energy  without entropy=      -11.63580318  energy(sigma->0) =      -11.63580318
  in kB      -3.52411    -2.95164    -4.33248    -0.00000    -0.00000     0.47964
  external pressure =       -3.60 kB  Pullay stress =        0.00 kB
 VOLUME and BASIS-vectors are now :
 -----------------------------------------------------------------------------
  energy-cutoff  :      600.00
  volume of cell :       33.36
      direct lattice vectors                 reciprocal lattice vectors
     2.821960078 -1.631334803 -0.133674954     0.168904667 -0.306497476 -0.174735591
     2.821960078  1.631334803 -0.133674954     0.181979634  0.306497476  0.101284953
     0.750939648 -1.631334803  3.587347067     0.013074966 -0.000000000  0.276020544
  length of vectors
     3.262296877  3.262296877  4.011760533     0.391154722  0.370561644  0.276330048

VASP's OUTCAR for O2 gas, relaxed in r2SCAN+D3(BJ)
  FREE ENERGIE OF THE ION-ELECTRON SYSTEM (eV)
  ---------------------------------------------------
  free  energy   TOTEN  =       -12.04108702 eV
  energy  without entropy=      -12.04108702  energy(sigma->0) =      -12.04108702
 Edisp (eV)   -0.00177
  in kB      -0.04054    -0.03446    -0.06121    -0.00008    -0.00223     0.00110
  external pressure =       -0.05 kB  Pullay stress =        0.00 kB
 VOLUME and BASIS-vectors are now :
 -----------------------------------------------------------------------------
  energy-cutoff  :      600.00
  volume of cell :     1634.34
      direct lattice vectors                 reciprocal lattice vectors
    11.284980000 -0.000000000 -0.000000000     0.088613360 -0.000000000 -0.000000000
     0.000000000 11.338940000  0.000000000     0.000000000  0.088191665 -0.000000000
     0.000000000  0.000000000 12.772320000    -0.000000000 -0.000000000  0.078294311
  length of vectors
    11.284980000 11.338940000 12.772320000     0.088613360  0.088191665  0.078294311

VASP's OUTCAR for O2 gas, relaxed in r2SCAN+D4
  FREE ENERGIE OF THE ION-ELECTRON SYSTEM (eV)
  ---------------------------------------------------
  free  energy   TOTEN  =       -12.04109732 eV
  energy  without entropy=      -12.04109732  energy(sigma->0) =      -12.04109732
  Edisp (eV):   -0.00178
  in kB      -0.04054    -0.03446    -0.06125    -0.00008    -0.00223     0.00109
  external pressure =       -0.05 kB  Pullay stress =        0.00 kB
 VOLUME and BASIS-vectors are now :
 -----------------------------------------------------------------------------
  energy-cutoff  :      600.00
  volume of cell :     1634.34
      direct lattice vectors                 reciprocal lattice vectors
    11.284980000 -0.000000000 -0.000000000     0.088613360 -0.000000000 -0.000000000
     0.000000000 11.338940000  0.000000000     0.000000000  0.088191665 -0.000000000
     0.000000000  0.000000000 12.772320000    -0.000000000 -0.000000000  0.078294311
  length of vectors
    11.284980000 11.338940000 12.772320000     0.088613360  0.088191665  0.078294311

VASP's OUTCAR for O2 gas, relaxed in r2SCAN+rVV10
  FREE ENERGIE OF THE ION-ELECTRON SYSTEM (eV)
  ---------------------------------------------------
  free  energy   TOTEN  =       -11.51832217 eV
  energy  without entropy=      -11.51832217  energy(sigma->0) =      -11.51832217
  in kB      -0.04017    -0.03443    -0.06015    -0.00006    -0.00220     0.00086
  external pressure =       -0.04 kB  Pullay stress =        0.00 kB
 VOLUME and BASIS-vectors are now :
 -----------------------------------------------------------------------------
  energy-cutoff  :      600.00
  volume of cell :     1634.34
      direct lattice vectors                 reciprocal lattice vectors
    11.284980000 -0.000000000 -0.000000000     0.088613360 -0.000000000 -0.000000000
     0.000000000 11.338940000  0.000000000     0.000000000  0.088191665 -0.000000000
     0.000000000  0.000000000 12.772320000     0.000000000 -0.000000000  0.078294311
  length of vectors
    11.284980000 11.338940000 12.772320000     0.088613360  0.088191665  0.078294311

VASP's OUTCAR for Xe gas, relaxed in r2SCAN+D3(BJ)
  FREE ENERGIE OF THE ION-ELECTRON SYSTEM (eV)
  ---------------------------------------------------
  free  energy   TOTEN  =       -23.80493258 eV
  energy  without entropy=      -23.80493258  energy(sigma->0) =      -23.80493258
 Edisp (eV)   -0.00039
  in kB      -0.00470    -0.00489    -0.00493    -0.00000     0.00000     0.00000
  external pressure =       -0.00 kB  Pullay stress =        0.00 kB
 VOLUME and BASIS-vectors are now :
 -----------------------------------------------------------------------------
  energy-cutoff  :      600.00
  volume of cell :     1441.88
      direct lattice vectors                 reciprocal lattice vectors
    11.000000000  0.000000000  0.000000000     0.090909091  0.000000000  0.000000000
     0.000000000 11.300000000  0.000000000     0.000000000  0.088495575  0.000000000
     0.000000000  0.000000000 11.600000000     0.000000000  0.000000000  0.086206897
  length of vectors
    11.000000000 11.300000000 11.600000000     0.090909091  0.088495575  0.086206897

VASP's OUTCAR for Xe gas, relaxed in r2SCAN+D4
  FREE ENERGIE OF THE ION-ELECTRON SYSTEM (eV)
  ---------------------------------------------------
  free  energy   TOTEN  =       -23.80491624 eV
  energy  without entropy=      -23.80491624  energy(sigma->0) =      -23.80491624
  Edisp (eV):   -0.00037
  in kB      -0.00465    -0.00484    -0.00489     0.00000     0.00000     0.00000
  external pressure =       -0.00 kB  Pullay stress =        0.00 kB
 VOLUME and BASIS-vectors are now :
 -----------------------------------------------------------------------------
  energy-cutoff  :      600.00
  volume of cell :     1441.88
      direct lattice vectors                 reciprocal lattice vectors
    11.000000000  0.000000000  0.000000000     0.090909091  0.000000000  0.000000000
     0.000000000 11.300000000  0.000000000     0.000000000  0.088495575  0.000000000
     0.000000000  0.000000000 11.600000000     0.000000000  0.000000000  0.086206897
  length of vectors
    11.000000000 11.300000000 11.600000000     0.090909091  0.088495575  0.086206897

VASP's OUTCAR for Xe gas, relaxed in r2SCAN+rVV10
  FREE ENERGIE OF THE ION-ELECTRON SYSTEM (eV)
  ---------------------------------------------------
  free  energy   TOTEN  =       -23.25471973 eV
  energy  without entropy=      -23.25471973  energy(sigma->0) =      -23.25471973
  in kB      -0.00454    -0.00475    -0.00482     0.00000     0.00000     0.00000
  external pressure =       -0.00 kB  Pullay stress =        0.00 kB
 VOLUME and BASIS-vectors are now :
 -----------------------------------------------------------------------------
  energy-cutoff  :      600.00
  volume of cell :     1441.88
      direct lattice vectors                 reciprocal lattice vectors
    11.000000000  0.000000000  0.000000000     0.090909091  0.000000000  0.000000000
     0.000000000 11.300000000  0.000000000     0.000000000  0.088495575  0.000000000
     0.000000000  0.000000000 11.600000000     0.000000000  0.000000000  0.086206897
  length of vectors
    11.000000000 11.300000000 11.600000000     0.090909091  0.088495575  0.086206897

VASP's OUTCAR for Pb2O3, relaxed in r2SCAN+D3(BJ)
  FREE ENERGIE OF THE ION-ELECTRON SYSTEM (eV)
  ---------------------------------------------------
  free  energy   TOTEN  =      -544.64580459 eV
  energy  without entropy=     -544.64580459  energy(sigma->0) =     -544.64580459
 Edisp (eV)   -2.23868
  in kB      -1.87986    -1.84399    -1.86983     0.00000     0.00000    -0.07150
  external pressure =       -1.86 kB  Pullay stress =        0.00 kB
 VOLUME and BASIS-vectors are now :
 -----------------------------------------------------------------------------
  energy-cutoff  :      600.00
  volume of cell :      308.70
      direct lattice vectors                 reciprocal lattice vectors
     0.000000000 -5.657294108 -0.000000000    -0.000000000 -0.176762951  0.000000000
    -7.570300328  0.000000000 -0.005908897    -0.132051188  0.000000000 -0.056330193
     3.073752361 -0.000000000 -7.205596690     0.000108288  0.000000000 -0.138734819
  length of vectors
     5.657294108  7.570302634  7.833809880     0.176762951  0.143563947  0.138734861

VASP's OUTCAR for Pb2O3, relaxed in r2SCAN+D4
  FREE ENERGIE OF THE ION-ELECTRON SYSTEM (eV)
  ---------------------------------------------------
  free  energy   TOTEN  =      -544.43717904 eV
  energy  without entropy=     -544.43717904  energy(sigma->0) =     -544.43717904
  Edisp (eV):   -2.02311
  in kB      -1.87717    -1.83852    -1.82716     0.00000     0.00000    -0.20195
  external pressure =       -1.85 kB  Pullay stress =        0.00 kB
 VOLUME and BASIS-vectors are now :
 -----------------------------------------------------------------------------
  energy-cutoff  :      600.00
  volume of cell :      309.78
      direct lattice vectors                 reciprocal lattice vectors
    -0.000000000 -5.662223683  0.000000000     0.000000000 -0.176609060  0.000000000
    -7.579744494 -0.000000000 -0.006939542    -0.131879083  0.000000000 -0.056235393
     3.076612363  0.000000000 -7.215043663     0.000126843 -0.000000000 -0.138545212
  length of vectors
     5.662223683  7.579747670  7.843621530     0.176609060  0.143368448  0.138545270

VASP's OUTCAR for Pb2O3, relaxed in r2SCAN+rVV10
  FREE ENERGIE OF THE ION-ELECTRON SYSTEM (eV)
  ---------------------------------------------------
  free  energy   TOTEN  =      -536.56829964 eV
  energy  without entropy=     -536.56829964  energy(sigma->0) =     -536.56829964
  in kB      -2.62402    -2.62141    -2.82302     0.00000     0.00000     0.17911
  external pressure =       -2.69 kB  Pullay stress =        0.00 kB
 VOLUME and BASIS-vectors are now :
 -----------------------------------------------------------------------------
  energy-cutoff  :      600.00
  volume of cell :      308.18
      direct lattice vectors                 reciprocal lattice vectors
    -0.000000000 -5.656930479  0.000000000     0.000000000 -0.176774313  0.000000000
    -7.563002921 -0.000000000 -0.002391992    -0.132204738  0.000000000 -0.056512778
     3.078690449  0.000000000 -7.202220147     0.000043908 -0.000000000 -0.138827306
  length of vectors
     5.656930479  7.563003300  7.832643866     0.176774313  0.143776865  0.138827313

VASP's OUTCAR for Pb3O4, relaxed in r2SCAN+D3(BJ)
  FREE ENERGIE OF THE ION-ELECTRON SYSTEM (eV)
  ---------------------------------------------------
  free  energy   TOTEN  =      -804.13658667 eV
  energy  without entropy=     -804.13658667  energy(sigma->0) =     -804.13658667
 Edisp (eV)   -2.83380
  in kB      -1.58727    -1.34463    -1.48113     0.00000     0.00000     0.00000
  external pressure =       -1.47 kB  Pullay stress =        0.00 kB
 VOLUME and BASIS-vectors are now :
 -----------------------------------------------------------------------------
  energy-cutoff  :      600.00
  volume of cell :      516.05
      direct lattice vectors                 reciprocal lattice vectors
     0.000000000  0.000000000  6.621159088     0.000000000  0.000000000  0.151030958
     8.536694343  0.000000000  0.000000000     0.117141362  0.000000000  0.000000000
     0.000000000  9.129962444  0.000000000     0.000000000  0.109529476  0.000000000
  length of vectors
     6.621159088  8.536694343  9.129962444     0.151030958  0.117141362  0.109529476

VASP's OUTCAR for Pb3O4, relaxed in r2SCAN+D4
  FREE ENERGIE OF THE ION-ELECTRON SYSTEM (eV)
  ---------------------------------------------------
  free  energy   TOTEN  =      -803.91082760 eV
  energy  without entropy=     -803.91082760  energy(sigma->0) =     -803.91082760
  Edisp (eV):   -2.59054
  in kB      -2.74638    -3.34551    -2.68138     0.00000     0.00000     0.00000
  external pressure =       -2.92 kB  Pullay stress =        0.00 kB
 VOLUME and BASIS-vectors are now :
 -----------------------------------------------------------------------------
  energy-cutoff  :      600.00
  volume of cell :      529.69
      direct lattice vectors                 reciprocal lattice vectors
     0.000000000  0.000000000  6.611950984     0.000000000  0.000000000  0.151241291
     8.912346074  0.000000000  0.000000000     0.112203901  0.000000000  0.000000000
     0.000000000  8.988812071  0.000000000     0.000000000  0.111249406  0.000000000
  length of vectors
     6.611950984  8.912346074  8.988812071     0.151241291  0.112203901  0.111249406

VASP's OUTCAR for Pb3O4, relaxed in r2SCAN+rVV10
  FREE ENERGIE OF THE ION-ELECTRON SYSTEM (eV)
  ---------------------------------------------------
  free  energy   TOTEN  =      -792.31265171 eV
  energy  without entropy=     -792.31265171  energy(sigma->0) =     -792.31265171
  in kB      -1.97254    -1.16787    -1.47092     0.00000     0.00000     0.00000
  external pressure =       -1.54 kB  Pullay stress =        0.00 kB
 VOLUME and BASIS-vectors are now :
 -----------------------------------------------------------------------------
  energy-cutoff  :      600.00
  volume of cell :      513.53
      direct lattice vectors                 reciprocal lattice vectors
     0.000000000  0.000000000  6.613321720     0.000000000  0.000000000  0.151209943
     8.529243922  0.000000000  0.000000000     0.117243686  0.000000000  0.000000000
     0.000000000  9.103999523  0.000000000     0.000000000  0.109841834  0.000000000
  length of vectors
     6.613321720  8.529243922  9.103999523     0.151209943  0.117243686  0.109841834

VASP's OUTCAR for PbO, relaxed in r2SCAN+D3(BJ)
  FREE ENERGIE OF THE ION-ELECTRON SYSTEM (eV)
  ---------------------------------------------------
  free  energy   TOTEN  =      -259.02558696 eV
  energy  without entropy=     -259.02558696  energy(sigma->0) =     -259.02558696
 Edisp (eV)   -0.91777
  in kB      -1.44745    -1.78839    -0.63471     0.00000     0.00000     0.00000
  external pressure =       -1.29 kB  Pullay stress =        0.00 kB
 VOLUME and BASIS-vectors are now :
 -----------------------------------------------------------------------------
  energy-cutoff  :      600.00
  volume of cell :      156.02
      direct lattice vectors                 reciprocal lattice vectors
     0.000000000  0.000000000 -4.717769999    -0.000000000 -0.000000000 -0.211964551
     0.000000000 -5.551240133  0.000000000    -0.000000000 -0.180139928 -0.000000000
    -5.957393117  0.000000000  0.000000000    -0.167858656 -0.000000000 -0.000000000
  length of vectors
     4.717769999  5.551240133  5.957393117     0.211964551  0.180139928  0.167858656

VASP's OUTCAR for PbO, relaxed in r2SCAN+D4
  FREE ENERGIE OF THE ION-ELECTRON SYSTEM (eV)
  ---------------------------------------------------
  free  energy   TOTEN  =      -258.89380193 eV
  energy  without entropy=     -258.89380193  energy(sigma->0) =     -258.89380193
  Edisp (eV):   -0.77813
  in kB      -2.16317    -1.83202     0.13985     0.00000     0.00000     0.00000
  external pressure =       -1.29 kB  Pullay stress =        0.00 kB
 VOLUME and BASIS-vectors are now :
 -----------------------------------------------------------------------------
  energy-cutoff  :      600.00
  volume of cell :      157.49
      direct lattice vectors                 reciprocal lattice vectors
     0.000000000  0.000000000 -4.720245032    -0.000000000 -0.000000000 -0.211853409
     0.000000000 -5.566628163  0.000000000    -0.000000000 -0.179641961 -0.000000000
    -5.993894251  0.000000000  0.000000000    -0.166836444 -0.000000000 -0.000000000
  length of vectors
     4.720245032  5.566628163  5.993894251     0.211853409  0.179641961  0.166836444

VASP's OUTCAR for PbO, relaxed in r2SCAN+rVV10
  FREE ENERGIE OF THE ION-ELECTRON SYSTEM (eV)
  ---------------------------------------------------
  free  energy   TOTEN  =      -255.41035432 eV
  energy  without entropy=     -255.41035432  energy(sigma->0) =     -255.41035432
  in kB      -1.58211    -1.00525     0.02229     0.00000     0.00000     0.00000
  external pressure =       -0.86 kB  Pullay stress =        0.00 kB
 VOLUME and BASIS-vectors are now :
 -----------------------------------------------------------------------------
  energy-cutoff  :      600.00
  volume of cell :      154.39
      direct lattice vectors                 reciprocal lattice vectors
     0.000000000  0.000000000  4.713667898     0.000000000  0.000000000  0.212149015
     5.521338478  0.000000000  0.000000000     0.181115504  0.000000000  0.000000000
     0.000000000  5.932187967  0.000000000     0.000000000  0.168571867  0.000000000
  length of vectors
     4.713667898  5.521338478  5.932187967     0.212149015  0.181115504  0.168571867
